# Carrier masses: TlPd2Cl5, polymorph S17

The nominal charges in TlPd2Cl5 are Tl +1, Pd +2 and Cl -1.

Band edges (VASP, r²SCAN without spin–orbit coupling; interpolated by BoltzTraP2)
| State | Share that it stands for at 300 K | k-points | Valence top (eV) | Conduction bottom (eV) | Gap (eV) | Fit's miss at held-out points (meV) |
| --- | --- | --- | --- | --- | --- | --- |
| S17 | 1.00 | 104 | 1.815 | 3.201 | 1.386 | 2.0 |

Effective masses at 300 K and a net doping of 10¹⁷ per cm³, in mₑ (BoltzTraP2; the conductivity mass is the harmonic mean of three perpendicular axes; k and [u v w], a lattice direction within 8°, refer to the cell that was run, which may be oblique and unlike the conventional one, and directions in round brackets are Cartesian in its frame; ± is the largest change with a tenth of the k-points left out)
| State | Carriers | Edge's character in the run that relaxed the cell | Edge at k | Valleys there, with spin | Band's width (eV) | Conductivity mass | Lightest | Heaviest | Density-of-states mass |
| --- | --- | --- | --- | --- | --- | --- | --- | --- | --- |
| S17 | holes | Pd d 75%, Cl p 17% | (−0.208, 0, 0.125) | 4 | 0.22 | 4.65 ± 0.02 | 3.0 along [0 1 0] | 9.8 along [1 0 0] | 5.6 |
| S17 | electrons | Pd d 71%, Cl p 25% | (0, 0, 0.5) | 2 | 0.18 | 5.77 ± 0.15 | 4.1 along [0 1 0] | 17 along (0.92, 0.00, −0.39) | 7.0 |

The undoped crystal, with the gap for atoms at rest widened by 1.55 eV, as the dielectric-dependent hybrid of r²SCAN widens it
| State | T (K) | Gap (eV) | N_c (per cm³) | N_v (per cm³) | Carriers of each kind (per cm³) |
| --- | --- | --- | --- | --- | --- |
| S17 | 300 | 2.93 | 4.7×10²⁰ | 3.3×10²⁰ | 9.2×10⁻⁵ |
| S17 | 600 | 2.93 | 1.3×10²¹ | 1.2×10²¹ | 6.0×10⁸ |
| S17 | 900 | 2.93 | 2.3×10²¹ | 2.3×10²¹ | 1.4×10¹³ |

No mobility from the Boltzmann equation
For holes: The holes' conductivity mass is over 3 electron masses, so they would go only about an atomic spacing between collisions, and band transport doesn't describe them.
For electrons: The electrons' conductivity mass is over 3 electron masses, so they would go only about an atomic spacing between collisions, and band transport doesn't describe them.

Wall time and hardware
VASP, r²SCAN, the density and the bands at 104 k-points, with their fit; 16 atoms; 849 s on 16 CPUs (AMD EPYC)
BoltzTraP2, four fits of the bands with their transport sums; 16 atoms; 20 s on 4 CPUs (AMD EPYC)
BoltzTraP2, one fit with the sums for the Hall factor; 16 atoms; 13 s on 16 CPUs (AMD EPYC)
